# Carrier masses: Rb9Ca5Sn4H27, polymorph S12

The nominal charges in Rb9Ca5Sn4H27 are Rb +1, Ca +2, Sn +2 and H -1.

Band edges (VASP, r²SCAN without spin–orbit coupling; interpolated by BoltzTraP2)
| State | Share that it stands for at 300 K | k-points | Valence top (eV) | Conduction bottom (eV) | Gap (eV) | Fit's miss at held-out points (meV) |
| --- | --- | --- | --- | --- | --- | --- |
| S12 | 1.00 | 170 | 1.254 | 3.196 | 1.942 | 0.3 |

Effective masses at 300 K and a net doping of 10¹⁷ per cm³, in mₑ (BoltzTraP2; the conductivity mass is the harmonic mean of three perpendicular axes; k and [u v w], a lattice direction within 8°, refer to the cell that was run, which may be oblique and unlike the conventional one, and directions in round brackets are Cartesian in its frame; ± is the largest change with a tenth of the k-points left out)
| State | Carriers | Edge's character in the run that relaxed the cell | Edge at k | Valleys there, with spin | Band's width (eV) | Conductivity mass | Lightest | Heaviest | Density-of-states mass |
| --- | --- | --- | --- | --- | --- | --- | --- | --- | --- |
| S12 | holes | Sn p 62%, H s 19% | (0, 0, 0) | 2 | 0.26 | 2.91 ± 0.01 | 1.2 along [0 1 0] | over 30 along [0 −1 2] | 3.0 |
| S12 | electrons | Sn p 32%, Rb s 20%, Rb d 12% | (0, 0, 0.5) | 2 | 0.44 | 0.997 ± 0.002 | 0.43 along [1 0 0] | 12 along [0 −1 2] | 1.2 |

The undoped crystal, with the gap for atoms at rest widened by 1.36 eV, as the dielectric-dependent hybrid of r²SCAN widens it
| State | T (K) | Gap (eV) | N_c (per cm³) | N_v (per cm³) | Carriers of each kind (per cm³) |
| --- | --- | --- | --- | --- | --- |
| S12 | 300 | 3.30 | 3.4×10¹⁹ | 1.3×10²⁰ | 1.3×10⁻⁸ |
| S12 | 600 | 3.30 | 9.5×10¹⁹ | 3.0×10²⁰ | 2.4×10⁶ |
| S12 | 900 | 3.30 | 1.9×10²⁰ | 4.8×10²⁰ | 1.7×10¹¹ |

The doped crystal at 300 K with one time between collisions (none for a conductivity mass over 3, and no Hall factor across an axis with such a mass)
| State | Carriers | Hall factor at 10¹⁷, for a field along the lightest, middle and heaviest axes |
| --- | --- | --- |
| S12 | electrons | none, none, 1.00 |

No mobility from the Boltzmann equation
For holes and electrons: It would need the static permittivity and the elastic constants of this cell from DFT.

Wall time and hardware
VASP, r²SCAN, the density and the bands at 170 k-points, with their fit; 45 atoms; 2651 s on 60 CPUs (AMD EPYC)
BoltzTraP2, four fits of the bands with their transport sums; 45 atoms; 10 s on 4 CPUs (AMD EPYC)
BoltzTraP2, one fit with the sums for the Hall factor; 45 atoms; 5 s on 16 CPUs (AMD EPYC)
